# More states and competing phases in DFT: CsAl3HgH12

DFT here is VASP in r²SCAN+rVV10.

S2, as DFT relaxed it:
Pm; a 7.875, b 5.797, c 9.322, α 90.0, β 99.0, γ 90.0
Cs 1a 0.015 0.000 0.538
Cs 1b 0.530 0.500 0.540
Al 1b 0.190 0.500 0.805
Al 1a 0.944 0.000 0.033
Al 1a 0.319 0.000 0.918
Al 1a 0.689 0.000 0.807
Al 1b 0.445 0.500 0.033
Al 1b 0.818 0.500 0.921
Hg 1a 0.347 0.000 0.304
Hg 1b 0.124 0.500 0.281
H 1b 0.415 0.500 0.840
H 2c 0.684 0.256 0.289
H 1b 0.172 0.500 0.625
H 1a 0.973 0.000 0.211
H 2c 0.199 0.200 0.810
H 1a 0.467 0.000 0.797
H 2c 0.938 0.299 0.022
H 1a 0.165 0.000 0.031
H 1b 0.218 0.500 0.993
H 2c 0.776 0.236 0.281
H 1a 0.914 0.000 0.840
H 2c 0.699 0.300 0.812
H 1b 0.456 0.500 0.210
H 1a 0.669 0.000 0.626
H 1b 0.966 0.500 0.797
H 2c 0.436 0.799 0.022
H 1b 0.665 0.500 0.035
H 1a 0.719 0.000 0.996
Cs has 9 or 11 H at 2.91–3.53 Å; Al has 6 H at 1.64–1.78 Å; Hg has 8 or 9 H at 2.72–3.18 Å; H–H contacts of 0.75 Å.

The relaxation of S2 on the coarser k-mesh, printed by the script:
step   energy/eV  volume/Å³  force/(eV/Å)  pressure/GPa  cycles
   1  -275.75358    417.211        0.0947         0.456       9
   2  -275.75261    425.608        0.0944         0.021       9
   3  -275.76368    421.115         0.096        -0.065      13
   4  -275.76443    423.135        0.0543         -0.29      13
   5  -275.76799    421.958        0.0604        -0.146      12
   6  -275.76726    421.081        0.0565         -0.05      12
   7  -275.76905    421.377        0.0177        -0.104      10
   8    -275.858    421.377        0.0912        -0.188      10
   9  -275.84649    413.002        0.1133         0.276      10
  10  -275.86459     419.56        0.0428        -0.032      13
  11  -275.86628    420.307         0.031        -0.119      12

VASP's OSZICAR for S2, on the final 4×3×3 k-mesh:
       N       E                     dE             d eps       ncg     rms          rms(c)
DAV:   1    -0.275891015551E+03   -0.27589E+03   -0.32565E+00  3184   0.912E+00    0.395E+00
DAV:   2    -0.275876010411E+03    0.15005E-01   -0.26600E-01  4336   0.265E+00    0.318E+00
DAV:   3    -0.275867011792E+03    0.89986E-02   -0.94783E-02  4152   0.204E+00    0.561E-01
DAV:   4    -0.275865918250E+03    0.10935E-02   -0.29464E-02  3936   0.111E+00    0.588E-01
DAV:   5    -0.275866127816E+03   -0.20957E-03   -0.24237E-03  4272   0.231E-01    0.250E-01
DAV:   6    -0.275866194884E+03   -0.67068E-04   -0.55485E-04  4344   0.174E-01    0.174E-01
DAV:   7    -0.275866306061E+03   -0.11118E-03   -0.10566E-04  3352   0.557E-02    0.397E-02
DAV:   8    -0.275866281200E+03    0.24861E-04   -0.31121E-05  3168   0.339E-02    0.204E-02
DAV:   9    -0.275866278104E+03    0.30960E-05   -0.11371E-05  2264   0.167E-02
   1 F= -.27586628E+03 E0= -.27586628E+03  d E =-.232074-105

S3, as DFT relaxed it:
P1; a 5.820, b 7.856, c 10.069, α 73.2, β 73.2, γ 90.0
Cs 0.331 0.563 0.917
Cs 0.204 0.928 0.171
Al 0.959 0.553 0.660
Al 0.517 0.487 0.543
Al 0.572 0.925 0.435
Al 0.458 0.054 0.663
Al 0.014 0.990 0.551
Al 0.073 0.426 0.432
Hg 0.720 0.652 0.139
Hg 0.834 0.095 0.910
H 0.870 0.478 0.840
H 0.513 0.258 0.154
H 0.867 0.929 0.444
H 0.411 0.302 0.192
H 0.978 0.349 0.622
H 0.055 0.633 0.468
H 0.262 0.547 0.651
H 0.956 0.773 0.666
H 0.665 0.547 0.651
H 0.268 0.929 0.444
H 0.163 0.516 0.251
H 0.661 0.990 0.256
H 0.368 0.966 0.842
H 0.975 0.301 0.192
H 0.368 0.428 0.439
H 0.771 0.428 0.439
H 0.476 0.847 0.626
H 0.554 0.129 0.471
H 0.761 0.051 0.654
H 0.456 0.273 0.667
H 0.164 0.051 0.654
H 0.573 0.704 0.432
H 0.913 0.259 0.152
H 0.075 0.206 0.428
Cs has 11 H at 2.85–3.28 Å; Al has 6 H at 1.65–1.77 Å; Hg has 9 or 11 H at 2.85–3.54 Å; H–H contacts of 0.75 Å.

The relaxation of S3 on the coarser k-mesh, printed by the script:
step   energy/eV  volume/Å³  force/(eV/Å)  pressure/GPa  cycles
   1  -275.77679    418.761        0.1007         0.351       9
   2   -275.7627    410.435         0.101         0.774       9
   3  -275.78918    420.243        0.0208        -0.133       9

VASP's OSZICAR for S3, on the final 4×3×3 k-mesh:
       N       E                     dE             d eps       ncg     rms          rms(c)
DAV:   1    -0.275813145650E+03   -0.27581E+03   -0.32544E+00  3968   0.907E+00    0.397E+00
DAV:   2    -0.275797959281E+03    0.15186E-01   -0.24944E-01  5480   0.261E+00    0.319E+00
DAV:   3    -0.275791553603E+03    0.64057E-02   -0.87287E-02  5248   0.183E+00    0.559E-01
DAV:   4    -0.275790371357E+03    0.11822E-02   -0.24900E-02  5024   0.104E+00    0.572E-01
DAV:   5    -0.275790740293E+03   -0.36894E-03   -0.20933E-03  5088   0.217E-01    0.133E-01
DAV:   6    -0.275790717415E+03    0.22878E-04   -0.69384E-04  5448   0.186E-01    0.158E-01
DAV:   7    -0.275790825484E+03   -0.10807E-03   -0.71518E-05  4096   0.454E-02    0.230E-02
DAV:   8    -0.275790812055E+03    0.13429E-04   -0.22748E-05  3848   0.323E-02    0.177E-02
DAV:   9    -0.275790814653E+03   -0.25979E-05   -0.86942E-06  2520   0.138E-02
   1 F= -.27579081E+03 E0= -.27579081E+03  d E =-.715310E-38

S5, as DFT relaxed it:
P1; a 5.803, b 7.944, c 9.949, α 75.7, β 73.5, γ 89.6
Cs 0.189 0.784 0.183
Cs 0.699 0.264 0.194
Al 0.952 0.464 0.682
Al 0.508 0.391 0.569
Al 0.564 0.816 0.457
Al 0.455 0.960 0.681
Al 0.010 0.890 0.568
Al 0.065 0.320 0.455
Hg 0.320 0.232 0.951
Hg 0.833 0.025 0.917
H 0.865 0.392 0.860
H 0.091 0.573 0.934
H 0.864 0.828 0.458
H 0.156 0.661 0.915
H 0.975 0.256 0.643
H 0.044 0.527 0.489
H 0.257 0.459 0.672
H 0.949 0.682 0.682
H 0.657 0.454 0.673
H 0.073 0.101 0.446
H 0.261 0.823 0.461
H 0.152 0.391 0.275
H 0.375 0.896 0.858
H 0.725 0.660 0.096
H 0.363 0.329 0.459
H 0.762 0.324 0.461
H 0.476 0.754 0.644
H 0.544 0.024 0.489
H 0.760 0.963 0.667
H 0.452 0.181 0.679
H 0.161 0.955 0.672
H 0.571 0.599 0.448
H 0.685 0.646 0.176
H 0.649 0.884 0.277
Cs has 10 or 13 H at 2.92–3.48 Å; Al has 6 H at 1.63–1.78 Å; Hg has 7 or 8 H at 2.72–3.33 Å; H–H contacts of 0.75 Å.

The relaxation of S5 on the coarser k-mesh, printed by the script:
step   energy/eV  volume/Å³  force/(eV/Å)  pressure/GPa  cycles
   1  -275.73855    420.704        0.1004         0.383       9
   2  -275.73653    429.171        0.1009         -0.03      11
   3  -275.74926    424.785        0.0803        -0.125      11
   4  -275.74661    425.683        0.0433        -0.213      14
   5  -275.75003    425.054        0.0374        -0.125      11

VASP's OSZICAR for S5, on the final 4×3×3 k-mesh:
       N       E                     dE             d eps       ncg     rms          rms(c)
DAV:   1    -0.275781285860E+03   -0.27578E+03   -0.32686E+00  3976   0.907E+00    0.399E+00
DAV:   2    -0.275765341171E+03    0.15945E-01   -0.26142E-01  5496   0.262E+00    0.317E+00
DAV:   3    -0.275755499713E+03    0.98415E-02   -0.91515E-02  5264   0.198E+00    0.552E-01
DAV:   4    -0.275754582787E+03    0.91693E-03   -0.29783E-02  4976   0.109E+00    0.571E-01
DAV:   5    -0.275754788370E+03   -0.20558E-03   -0.22158E-03  5432   0.216E-01    0.263E-01
DAV:   6    -0.275754876940E+03   -0.88570E-04   -0.47611E-04  5520   0.160E-01    0.165E-01
DAV:   7    -0.275754990645E+03   -0.11371E-03   -0.11281E-04  4152   0.556E-02    0.403E-02
DAV:   8    -0.275754966702E+03    0.23943E-04   -0.29064E-05  4000   0.321E-02    0.190E-02
DAV:   9    -0.275754962525E+03    0.41775E-05   -0.10572E-05  3112   0.152E-02
   1 F= -.27575496E+03 E0= -.27575496E+03  d E =-.587626-100

S6, as DFT relaxed it:
Cm; a 18.999, b 5.820, c 7.840, α 90.0, β 102.4, γ 90.0
Cs 2a 0.052 0.000 0.369
Cs 2a 0.431 0.500 0.839
Al 2a 0.294 0.500 0.170
Al 2a 0.178 0.000 0.826
Al 2a 0.239 0.000 0.248
Al 2a 0.291 0.000 0.673
Al 2a 0.181 0.500 0.322
Al 2a 0.233 0.500 0.746
Hg 2a 0.423 0.000 0.124
Hg 2a 0.057 0.500 0.873
H 2a 0.277 0.500 0.381
H 4b 0.431 0.198 0.526
H 2a 0.384 0.500 0.216
H 2a 0.089 0.000 0.760
H 4b 0.290 0.202 0.175
H 2a 0.295 0.000 0.453
H 4b 0.182 0.298 0.819
H 2a 0.177 0.000 0.047
H 2a 0.200 0.500 0.114
H 2a 0.092 0.500 0.266
H 2a 0.272 0.000 0.881
H 4b 0.287 0.300 0.677
H 4b 0.414 0.278 0.455
H 2a 0.380 0.000 0.742
H 2a 0.292 0.500 0.948
H 4b 0.186 0.799 0.320
H 2a 0.177 0.500 0.542
H 2a 0.196 0.000 0.614
Cs has 11 H at 2.90–3.33 Å; Al has 6 H at 1.65–1.77 Å; Hg has 7 or 11 H at 2.77–3.33 Å; H–H contacts of 0.75 Å.

The relaxation of S6 on the coarser k-mesh, printed by the script:
step   energy/eV  volume/Å³  force/(eV/Å)  pressure/GPa  cycles
   1  -275.70863    421.033        0.0979         0.352       9
   2  -275.69348     412.66        0.0973         0.763      10
   3  -275.72096    423.351        0.0344        -0.162      11

VASP's OSZICAR for S6, on the final 4×3×3 k-mesh:
       N       E                     dE             d eps       ncg     rms          rms(c)
DAV:   1    -0.275746750289E+03   -0.27575E+03   -0.32559E+00  4024   0.892E+00    0.401E+00
DAV:   2    -0.275730222382E+03    0.16528E-01   -0.25644E-01  5504   0.258E+00    0.318E+00
DAV:   3    -0.275722784135E+03    0.74382E-02   -0.83591E-02  5216   0.176E+00    0.545E-01
DAV:   4    -0.275722059277E+03    0.72486E-03   -0.25655E-02  5040   0.998E-01    0.588E-01
DAV:   5    -0.275722366926E+03   -0.30765E-03   -0.18105E-03  5120   0.204E-01    0.178E-01
DAV:   6    -0.275722389087E+03   -0.22161E-04   -0.62487E-04  5536   0.171E-01    0.170E-01
DAV:   7    -0.275722503923E+03   -0.11484E-03   -0.73264E-05  4104   0.451E-02    0.248E-02
DAV:   8    -0.275722491678E+03    0.12244E-04   -0.24814E-05  3984   0.315E-02    0.201E-02
DAV:   9    -0.275722493388E+03   -0.17091E-05   -0.10748E-05  2576   0.147E-02
   1 F= -.27572249E+03 E0= -.27572249E+03  d E =-.903803E-16

S7, as DFT relaxed it:
Pm; a 7.833, b 5.825, c 9.465, α 90.0, β 101.4, γ 90.0
Cs 1b 0.118 0.500 0.262
Cs 1b 0.704 0.500 0.499
Al 1a 0.674 0.000 0.779
Al 1b 0.438 0.500 0.002
Al 1b 0.804 0.500 0.893
Al 1b 0.171 0.500 0.775
Al 1a 0.939 0.000 0.003
Al 1a 0.305 0.000 0.887
Hg 1a 0.609 0.000 0.246
Hg 1a 0.999 0.000 0.515
H 1a 0.902 0.000 0.816
H 2c 0.338 0.280 0.538
H 1b 0.127 0.500 0.595
H 1b 0.462 0.500 0.180
H 2c 0.682 0.700 0.786
H 1b 0.949 0.500 0.777
H 2c 0.430 0.797 0.991
H 1b 0.662 0.500 0.011
H 1a 0.711 0.000 0.968
H 2c 0.393 0.199 0.505
H 1b 0.399 0.500 0.810
H 1a 0.655 0.000 0.602
H 1a 0.972 0.000 0.181
H 2c 0.180 0.202 0.783
H 1a 0.452 0.000 0.772
H 2c 0.930 0.299 0.997
H 1a 0.163 0.000 0.006
H 1b 0.210 0.500 0.965
Cs has 11 H at 2.89–3.32 Å; Al has 6 H at 1.65–1.78 Å; Hg has 7 or 11 H at 2.80–3.32 Å; H–H contacts of 0.75 Å.

The relaxation of S7 on the coarser k-mesh, printed by the script:
step   energy/eV  volume/Å³  force/(eV/Å)  pressure/GPa  cycles
   1  -275.64088    420.913        0.1026         0.411       9
   2   -275.6246    412.545        0.0996          0.83       9
   3  -275.65567    423.498        0.0841        -0.148      11
   4  -275.64616    423.389        0.3028         -0.25      10
   5  -275.65669    423.291         0.129         -0.08      12
   6  -275.65696    423.189        0.0437        -0.071      12
   7  -275.65743    423.325        0.0231        -0.102      12

VASP's OSZICAR for S7, on the final 4×3×3 k-mesh:
       N       E                     dE             d eps       ncg     rms          rms(c)
DAV:   1    -0.275733012418E+03   -0.27573E+03   -0.32593E+00  3144   0.893E+00    0.401E+00
DAV:   2    -0.275717058479E+03    0.15954E-01   -0.25716E-01  4304   0.260E+00    0.320E+00
DAV:   3    -0.275710399876E+03    0.66586E-02   -0.81933E-02  4120   0.171E+00    0.558E-01
DAV:   4    -0.275709634005E+03    0.76587E-03   -0.23676E-02  3968   0.976E-01    0.588E-01
DAV:   5    -0.275709983356E+03   -0.34935E-03   -0.17410E-03  3952   0.203E-01    0.145E-01
DAV:   6    -0.275709979788E+03    0.35680E-05   -0.64898E-04  4312   0.172E-01    0.158E-01
DAV:   7    -0.275710082969E+03   -0.10318E-03   -0.65027E-05  3176   0.417E-02    0.226E-02
DAV:   8    -0.275710073475E+03    0.94935E-05   -0.20760E-05  2992   0.305E-02
   1 F= -.27571007E+03 E0= -.27571007E+03  d E =-.647386E-17

S8, as DFT relaxed it:
Pm; a 7.830, b 5.820, c 9.458, α 90.0, β 101.1, γ 90.0
Cs 1a 0.333 0.000 0.725
Cs 1b 0.473 0.500 0.452
Al 1b 0.781 0.500 0.195
Al 1a 0.011 0.000 0.975
Al 1a 0.648 0.000 0.089
Al 1a 0.276 0.000 0.203
Al 1b 0.512 0.500 0.974
Al 1b 0.142 0.500 0.085
Hg 1b 0.043 0.500 0.576
Hg 1a 0.912 0.000 0.460
H 1b 0.551 0.500 0.162
H 2c 0.749 0.787 0.704
H 1b 0.797 0.500 0.371
H 1b 0.477 0.500 0.795
H 2c 0.771 0.202 0.190
H 1a 0.501 0.000 0.207
H 2c 0.020 0.298 0.985
H 1a 0.789 0.000 0.969
H 1b 0.739 0.500 0.007
H 2c 0.692 0.707 0.736
H 1a 0.049 0.000 0.166
H 2c 0.269 0.300 0.194
H 1a 0.997 0.000 0.800
H 1a 0.311 0.000 0.383
H 1b 0.003 0.500 0.208
H 2c 0.521 0.799 0.983
H 1b 0.290 0.500 0.970
H 1a 0.242 0.000 0.015
Cs has 9 or 11 H at 2.79–3.34 Å; Al has 6 H at 1.64–1.77 Å; Hg has 1 or 9 H at 2.45–3.34 Å; H–H contacts of 0.75 Å.

The relaxation of S8 on the coarser k-mesh, printed by the script:
step   energy/eV  volume/Å³  force/(eV/Å)  pressure/GPa  cycles
   1  -275.56735    423.542        0.1137         0.497      10
   2  -275.55557    415.118        0.1181         0.875      10
   3  -275.59329    423.684        0.0576         0.154      11
   4   -275.5984    423.787        0.0423        -0.123      13
   5   -275.5893    422.875        0.0955        -0.347      57
   6  -275.59806    423.219         0.062        -0.213      15
   7  -275.59913    423.512         0.019         -0.14      11
   8  -275.69577    423.512        0.0919        -0.241      11
   9  -275.68738    415.091        0.0985         0.147      11
  10  -275.70938     422.77        0.0888         -0.18      11
  11  -275.71309    422.281        0.0519        -0.087      14
  12  -275.71348    422.015        0.0517        -0.052      13
  13  -275.71501    422.929        0.0358        -0.094      14

VASP's OSZICAR for S8, on the final 4×3×3 k-mesh:
       N       E                     dE             d eps       ncg     rms          rms(c)
DAV:   1    -0.275737921527E+03   -0.27574E+03   -0.32591E+00  3112   0.914E+00    0.398E+00
DAV:   2    -0.275723973676E+03    0.13948E-01   -0.25981E-01  4440   0.271E+00    0.327E+00
DAV:   3    -0.275715928353E+03    0.80453E-02   -0.86401E-02  4168   0.190E+00    0.573E-01
DAV:   4    -0.275714664879E+03    0.12635E-02   -0.24397E-02  3968   0.103E+00    0.597E-01
DAV:   5    -0.275714878720E+03   -0.21384E-03   -0.17314E-03  4000   0.189E-01    0.237E-01
DAV:   6    -0.275714934886E+03   -0.56166E-04   -0.38019E-04  4360   0.137E-01    0.172E-01
DAV:   7    -0.275715030869E+03   -0.95983E-04   -0.83584E-05  3520   0.504E-02    0.265E-02
DAV:   8    -0.275715013459E+03    0.17410E-04   -0.24666E-05  3040   0.283E-02    0.168E-02
DAV:   9    -0.275715006787E+03    0.66724E-05   -0.55711E-06  1912   0.129E-02
   1 F= -.27571501E+03 E0= -.27571501E+03  d E =-.163680-105

S9, as DFT relaxed it:
P1; a 5.794, b 7.859, c 9.837, α 86.1, β 72.9, γ 89.9
Cs 0.417 0.095 0.822
Cs 0.923 0.582 0.821
Al 0.672 0.539 0.318
Al 0.117 0.635 0.428
Al 0.059 0.230 0.541
Al 0.172 0.040 0.317
Al 0.617 0.137 0.425
Al 0.559 0.731 0.542
Hg 0.305 0.698 0.056
Hg 0.793 0.921 0.073
H 0.761 0.575 0.144
H 0.073 0.273 0.075
H 0.363 0.223 0.536
H 0.028 0.363 0.073
H 0.652 0.755 0.356
H 0.577 0.515 0.508
H 0.967 0.544 0.326
H 0.672 0.319 0.315
H 0.369 0.545 0.326
H 0.559 0.953 0.542
H 0.760 0.223 0.536
H 0.471 0.708 0.720
H 0.257 0.056 0.142
H 0.530 0.356 0.053
H 0.863 0.722 0.538
H 0.260 0.721 0.538
H 0.152 0.254 0.355
H 0.077 0.015 0.507
H 0.467 0.044 0.325
H 0.171 0.819 0.320
H 0.868 0.043 0.325
H 0.059 0.451 0.542
H 0.603 0.277 0.046
H 0.970 0.210 0.720
Cs has 10 H at 2.88–3.36 Å; Al has 6 H at 1.64–1.79 Å; Hg has 8 or 9 H at 2.71–3.22 Å; H–H contacts of 0.75 Å.

The relaxation of S9 on the coarser k-mesh, printed by the script:
step   energy/eV  volume/Å³  force/(eV/Å)  pressure/GPa  cycles
   1  -275.69636    422.665        0.0942         0.364       9
   2  -275.69431    431.172        0.0944        -0.078      11
   3  -275.70638    426.329        0.0438        -0.098      11
   4  -275.70603    426.996        0.0299        -0.129      11

VASP's OSZICAR for S9, on the final 4×3×3 k-mesh:
       N       E                     dE             d eps       ncg     rms          rms(c)
DAV:   1    -0.275740189896E+03   -0.27574E+03   -0.32844E+00  4080   0.921E+00    0.400E+00
DAV:   2    -0.275723111966E+03    0.17078E-01   -0.25635E-01  5432   0.271E+00    0.314E+00
DAV:   3    -0.275715181403E+03    0.79306E-02   -0.97641E-02  5184   0.208E+00    0.575E-01
DAV:   4    -0.275713640656E+03    0.15407E-02   -0.30813E-02  5056   0.116E+00    0.599E-01
DAV:   5    -0.275713866448E+03   -0.22579E-03   -0.23251E-03  5256   0.217E-01    0.267E-01
DAV:   6    -0.275713937958E+03   -0.71509E-04   -0.57911E-04  5616   0.182E-01    0.188E-01
DAV:   7    -0.275714053697E+03   -0.11574E-03   -0.11426E-04  4224   0.583E-02    0.400E-02
DAV:   8    -0.275714031760E+03    0.21937E-04   -0.37683E-05  4184   0.360E-02    0.226E-02
DAV:   9    -0.275714028161E+03    0.35984E-05   -0.12314E-05  2840   0.171E-02
   1 F= -.27571403E+03 E0= -.27571403E+03  d E =-.152186E-83

S69, as DFT relaxed it:
P-1; a 5.863, b 7.917, c 8.928, α 81.3, β 81.9, γ 87.3
Cs 2i 0.320 0.292 0.560
Al 2i 0.723 0.128 0.118
Al 2i 0.245 0.252 0.998
Al 2i 0.237 0.622 0.121
Hg 2i 0.183 0.964 0.353
H 2i 0.710 0.352 0.079
H 2i 0.063 0.611 0.659
H 2i 0.668 0.105 0.307
H 2i 0.432 0.127 0.098
H 2i 0.020 0.147 0.113
H 2i 0.243 0.402 0.120
H 2i 0.256 0.095 0.878
H 2i 0.778 0.154 0.917
H 2i 0.133 0.688 0.628
H 2i 0.195 0.598 0.312
H 2i 0.939 0.628 0.113
H 2i 0.534 0.642 0.123
Cs has 13 H at 3.00–3.40 Å; Al has 6 H at 1.65–1.76 Å; Hg has 6 H at 2.66–3.06 Å; H–H contacts of 0.75 Å.

The relaxation of S69 on the coarser k-mesh, printed by the script:
step   energy/eV  volume/Å³  force/(eV/Å)  pressure/GPa  cycles
   1  -275.44176    421.022        0.1048         0.421       8
   2  -275.42876    412.648        0.1063         0.823      11
   3  -275.46488    421.446        0.0707        -0.085      12
   4  -275.46627    421.539        0.0633        -0.352      11
   5  -275.47624    420.269        0.2013         -0.28      11
   6  -275.49117    418.424        0.0763        -0.052      13
   7  -275.50535    415.822        0.0834        -0.056      11
   8  -275.51569    412.895        0.1015        -0.023      12
   9   -275.5319    409.459        0.0774        -0.059      11
  10  -275.53521    405.159        0.0447        -0.046      11
  11  -275.54031    406.816        0.0389        -0.141      12
  12    -275.542    407.039        0.0773        -0.127      21
  13  -275.54301    405.888        0.1371         -0.18       9
  14  -275.54145    404.311         0.118        -0.046      11
  15  -275.54407    405.395        0.0273        -0.112      12

VASP's OSZICAR for S69, on the final 4×3×3 k-mesh:
       N       E                     dE             d eps       ncg     rms          rms(c)
DAV:   1    -0.275607814836E+03   -0.27561E+03   -0.32249E+00  3996   0.902E+00    0.395E+00
DAV:   2    -0.275595651446E+03    0.12163E-01   -0.22577E-01  5496   0.260E+00    0.320E+00
DAV:   3    -0.275592925747E+03    0.27257E-02   -0.75560E-02  5236   0.164E+00    0.667E-01
DAV:   4    -0.275591801498E+03    0.11242E-02   -0.17594E-02  5176   0.985E-01    0.578E-01
DAV:   5    -0.275592381388E+03   -0.57989E-03   -0.18667E-03  5288   0.214E-01    0.103E-01
DAV:   6    -0.275592244223E+03    0.13717E-03   -0.69589E-04  5272   0.214E-01    0.116E-01
DAV:   7    -0.275592323178E+03   -0.78955E-04   -0.52923E-05  4472   0.409E-02    0.183E-02
DAV:   8    -0.275592312250E+03    0.10927E-04   -0.65156E-06  2472   0.197E-02    0.201E-02
DAV:   9    -0.275592320890E+03   -0.86395E-05   -0.48785E-06  2344   0.123E-02
   1 F= -.27559232E+03 E0= -.27559232E+03  d E =-.504883E-46

S83, as DFT relaxed it:
P1; a 5.820, b 7.870, c 9.884, α 78.8, β 72.9, γ 90.0
Cs 0.003 0.512 0.819
Cs 0.397 0.774 0.032
Al 0.757 0.566 0.311
Al 0.201 0.643 0.426
Al 0.643 0.721 0.540
Al 0.265 0.067 0.313
Al 0.707 0.143 0.426
Al 0.152 0.220 0.538
Hg 0.512 0.225 0.805
Hg 0.890 0.061 0.047
H 0.848 0.631 0.130
H 0.237 0.366 0.071
H 0.945 0.710 0.536
H 0.139 0.422 0.102
H 0.738 0.775 0.350
H 0.170 0.012 0.503
H 0.056 0.577 0.315
H 0.763 0.348 0.307
H 0.456 0.576 0.315
H 0.148 0.443 0.536
H 0.345 0.711 0.537
H 0.067 0.182 0.715
H 0.357 0.105 0.136
H 0.814 0.865 0.751
H 0.456 0.219 0.529
H 0.857 0.216 0.530
H 0.248 0.275 0.348
H 0.662 0.511 0.502
H 0.558 0.068 0.323
H 0.258 0.844 0.316
H 0.961 0.071 0.321
H 0.645 0.939 0.544
H 0.884 0.922 0.779
H 0.553 0.656 0.722
Cs has 11 H at 2.84–3.27 Å; Al has 6 H at 1.64–1.76 Å; Hg has 10 H at 2.85–3.39 Å; H–H contacts of 0.75 Å.

The relaxation of S83 on the coarser k-mesh, printed by the script:
step   energy/eV  volume/Å³  force/(eV/Å)  pressure/GPa  cycles
   1  -275.48243    422.438         0.104         0.366       9
   2  -275.47073    414.037        0.1036         0.752      11
   3  -275.49515    423.128        0.0733         -0.13      10
   4  -275.49023    423.177        0.2197        -0.238      10
   5  -275.49593     422.83         0.075        -0.096      10
   6  -275.49603    423.046        0.0639        -0.083      12
   7  -275.49611    423.627        0.0287        -0.113      12

VASP's OSZICAR for S83, on the final 4×3×3 k-mesh:
       N       E                     dE             d eps       ncg     rms          rms(c)
DAV:   1    -0.275521630560E+03   -0.27552E+03   -0.32493E+00  3992   0.881E+00    0.395E+00
DAV:   2    -0.275505028746E+03    0.16602E-01   -0.26090E-01  5496   0.253E+00    0.317E+00
DAV:   3    -0.275496583470E+03    0.84453E-02   -0.80311E-02  5200   0.169E+00    0.541E-01
DAV:   4    -0.275496147718E+03    0.43575E-03   -0.24831E-02  5000   0.941E-01    0.597E-01
DAV:   5    -0.275496448633E+03   -0.30092E-03   -0.17265E-03  5040   0.195E-01    0.188E-01
DAV:   6    -0.275496481048E+03   -0.32415E-04   -0.61352E-04  5536   0.163E-01    0.170E-01
DAV:   7    -0.275496581216E+03   -0.10017E-03   -0.68299E-05  4032   0.404E-02    0.308E-02
DAV:   8    -0.275496578304E+03    0.29123E-05   -0.21869E-05  3904   0.299E-02
   1 F= -.27549658E+03 E0= -.27549658E+03  d E =-.412109E-35

Cs3Al2H9, as DFT relaxed it:
P63/mmc; a 6.197, b 6.197, c 14.587, α 90.0, β 90.0, γ 120.0
Cs 2b 0.000 0.000 0.750
Cs 4f 0.667 0.333 0.916
Al 4f 0.667 0.333 0.161
H 6h 0.457 0.914 0.750
H 12k 0.197 0.394 0.895
Cs has 12 H at 2.99–3.31 Å; Al has 6 H at 1.68–1.85 Å.

The relaxation of Cs3Al2H9 on the coarser k-mesh, printed by the script:
step   energy/eV  volume/Å³  force/(eV/Å)  pressure/GPa  cycles
   1  -255.42434    520.156        0.0498        -1.053       8
   2  -255.48122    509.822        0.0462        -0.786       9
   3  -255.53677    492.388        0.0148        -0.276       8
   4  -255.54005    485.192        0.0017         -0.03      10

VASP's OSZICAR for Cs3Al2H9, on the final 4×4×2 k-mesh:
       N       E                     dE             d eps       ncg     rms          rms(c)
DAV:   1    -0.255543483856E+03   -0.25554E+03   -0.32618E+00  1256   0.630E+00    0.453E+00
DAV:   2    -0.255543354227E+03    0.12963E-03   -0.11378E-01  1728   0.143E+00    0.317E+00
DAV:   3    -0.255537995348E+03    0.53589E-02   -0.70793E-02  1408   0.819E-01    0.680E-01
DAV:   4    -0.255536772721E+03    0.12226E-02   -0.13233E-02  1352   0.368E-01    0.565E-01
DAV:   5    -0.255537448944E+03   -0.67622E-03   -0.28564E-03  1456   0.160E-01    0.285E-01
DAV:   6    -0.255536889317E+03    0.55963E-03   -0.94438E-04  1368   0.109E-01    0.154E-01
DAV:   7    -0.255536899985E+03   -0.10669E-04   -0.15251E-04  1616   0.348E-02    0.164E-01
DAV:   8    -0.255536919894E+03   -0.19909E-04   -0.88527E-06  1064   0.113E-02    0.125E-01
DAV:   9    -0.255537161587E+03   -0.24169E-03   -0.25960E-04  1412   0.470E-02    0.172E-01
DAV:  10    -0.255537012670E+03    0.14892E-03   -0.89782E-05  1328   0.320E-02    0.120E-01
DAV:  11    -0.255536953494E+03    0.59176E-04   -0.46591E-05  1352   0.171E-02    0.662E-02
DAV:  12    -0.255536935949E+03    0.17545E-04   -0.99989E-06   792   0.939E-03    0.466E-02
DAV:  13    -0.255536933987E+03    0.19624E-05   -0.12726E-06   724   0.645E-03
   1 F= -.25553693E+03 E0= -.25553693E+03  d E =-.660406E-18

CsHg8, as DFT relaxed it:
I4/mmm; a 5.586, b 5.586, c 16.787, α 90.0, β 90.0, γ 90.0
Cs 2a 0.000 0.000 0.000
Hg 8g 0.000 0.500 0.844
Hg 4e 0.000 0.000 0.773
Hg 4e 0.500 0.500 0.914
Cs has 18 neighbours at 3.81–4.20 Å; Hg has 6 to 10 neighbours at 2.88–4.20 Å.

The relaxation of CsHg8 on the coarser k-mesh, printed by the script:
step   energy/eV  volume/Å³  force/(eV/Å)  pressure/GPa  cycles
   1   -416.9151    275.485        0.1203        -1.276       9
   2  -416.95267    270.011        0.1169        -1.087      12
   3  -417.02811    264.581        0.1183         -0.72      12
   4  -417.07499    262.543        0.1006        -0.441      11
   5  -417.10501    260.153        0.0362         0.026      12
   6  -417.11066    261.161         0.025          0.17      12
   7  -417.09383    263.523        0.0921         0.152      11
   8   -417.1126    261.903        0.0126         0.141      11

VASP's OSZICAR for CsHg8, on the final 6×6×4 k-mesh:
       N       E                     dE             d eps       ncg     rms          rms(c)
DAV:   1    -0.417141088758E+03   -0.41714E+03   -0.26988E+00 10616   0.144E+01    0.286E+00
DAV:   2    -0.417068876738E+03    0.72212E-01   -0.37490E-01 12626   0.491E+00    0.144E+00
DAV:   3    -0.417064598013E+03    0.42787E-02   -0.42370E-02 11992   0.119E+00    0.478E-01
DAV:   4    -0.417064186880E+03    0.41113E-03   -0.36893E-03 11162   0.634E-01    0.223E-01
DAV:   5    -0.417064013914E+03    0.17297E-03   -0.53226E-04 12688   0.148E-01    0.775E-02
DAV:   6    -0.417064008101E+03    0.58123E-05   -0.67011E-05 11117   0.627E-02    0.436E-02
DAV:   7    -0.417064016262E+03   -0.81602E-05   -0.55228E-06  6200   0.302E-02    0.812E-03
DAV:   8    -0.417064018481E+03   -0.22197E-05   -0.28492E-06  5192   0.156E-02
   1 F= -.41706402E+03 E0= -.41705769E+03  d E =-.126496E-01

Cs2AlH5, as DFT relaxed it:
Pmn21; a 6.208, b 12.318, c 11.220, α 90.0, β 90.0, γ 90.0
Cs 2a 0.500 0.491 0.003
Cs 2a 0.500 0.836 0.962
Cs 2a 0.500 0.147 0.051
Cs 2a 0.500 0.941 0.325
Cs 2a 0.500 0.270 0.671
Cs 2a 0.500 0.674 0.671
Al 2a 0.000 0.590 0.839
Al 2a 0.500 0.967 0.676
Al 2a 0.000 0.379 0.832
H 4b 0.793 0.652 0.907
H 4b 0.815 0.485 0.775
H 2a 0.000 0.655 0.707
H 2a 0.000 0.482 0.952
H 4b 0.702 0.047 0.610
H 4b 0.301 0.886 0.745
H 2a 0.500 0.055 0.802
H 2a 0.500 0.876 0.559
H 4b 0.791 0.313 0.897
H 2a 0.000 0.314 0.698
Cs has 7 to 12 H at 2.75–3.49 Å; Al has 6 H at 1.68–1.87 Å.

The relaxation of Cs2AlH5 on the coarser k-mesh, printed by the script:
step   energy/eV  volume/Å³  force/(eV/Å)  pressure/GPa  cycles
   1  -474.25768    880.411        0.0566        -0.492       9
   2  -474.28625    862.918        0.0689        -0.152      10
   3  -474.29994    858.002        0.0229        -0.031       9

VASP's OSZICAR for Cs2AlH5, on the final 4×2×2 k-mesh:
       N       E                     dE             d eps       ncg     rms          rms(c)
DAV:   1    -0.474435274204E+03   -0.47444E+03   -0.73263E+00  3220   0.691E+00    0.684E+00
DAV:   2    -0.474392384200E+03    0.42890E-01   -0.27829E-01  4232   0.169E+00    0.445E+00
DAV:   3    -0.474363941856E+03    0.28442E-01   -0.19930E-01  3508   0.102E+00    0.825E-01
DAV:   4    -0.474363442386E+03    0.49947E-03   -0.31811E-02  3480   0.437E-01    0.692E-01
DAV:   5    -0.474363676407E+03   -0.23402E-03   -0.19728E-03  4104   0.117E-01    0.442E-01
DAV:   6    -0.474363893607E+03   -0.21720E-03   -0.22356E-04  4080   0.523E-02    0.608E-02
DAV:   7    -0.474363871573E+03    0.22033E-04   -0.12348E-04  3904   0.250E-02    0.359E-02
DAV:   8    -0.474363874308E+03   -0.27341E-05   -0.57613E-06  2584   0.993E-03
   1 F= -.47436387E+03 E0= -.47436387E+03  d E =-.632377E-23
